# Searches of neighbouring compositions: Na4SrTe2F2

DFT here is VASP in r²SCAN+rVV10. “The potential” is a learned interatomic potential.

Na2SrTe2, as DFT relaxed it:
P-3m1; a 4.924, b 4.924, c 7.981, α 90.0, β 90.0, γ 120.0
Na 2d 0.667 0.333 0.627
Sr 1a 0.000 0.000 0.000
Te 2d 0.667 0.333 0.231
Na has 4 Te at 3.06–3.16 Å; Sr has 6 Te at 3.39 Å.

The relaxation of Na2SrTe2 on the coarser k-mesh, printed by the script:
step  energy/eV  volume/Å³  force/(eV/Å)  pressure/GPa  cycles
   1  -83.92051    165.523        0.0737         0.409      11
   2  -83.92193    168.856        0.0696         -0.16      11
   3  -83.92417     167.56         0.004         0.015      11

VASP's OSZICAR for Na2SrTe2, on the final 6×6×3 k-mesh:
       N       E                     dE             d eps       ncg     rms          rms(c)
DAV:   1    -0.839551497407E+02   -0.83955E+02   -0.96082E-01  1088   0.642E+00    0.122E+01
DAV:   2    -0.839396264754E+02    0.15523E-01   -0.69303E-02  1400   0.188E+00    0.698E+00
DAV:   3    -0.839339944244E+02    0.56321E-02   -0.41736E-02  1344   0.127E+00    0.130E+00
DAV:   4    -0.839331275617E+02    0.86686E-03   -0.60717E-03  1240   0.427E-01    0.760E-01
DAV:   5    -0.839328254650E+02    0.30210E-03   -0.69510E-04  1328   0.209E-01    0.153E+00
DAV:   6    -0.839327555817E+02    0.69883E-04   -0.90564E-04  1376   0.209E-01    0.599E-02
DAV:   7    -0.839327419655E+02    0.13616E-04   -0.77527E-05  1280   0.346E-02    0.586E-02
DAV:   8    -0.839327256253E+02    0.16340E-04   -0.14204E-06  1072   0.749E-03    0.360E-02
DAV:   9    -0.839327153973E+02    0.10228E-04   -0.89418E-07   840   0.628E-03    0.206E-02
DAV:  10    -0.839327090755E+02    0.63218E-05   -0.24515E-07   680   0.408E-03    0.520E-03
DAV:  11    -0.839327089971E+02    0.78353E-07   -0.12430E-07   672   0.187E-03
   1 F= -.83932709E+02 E0= -.83932709E+02  d E =-.318441E-23

Sr2TeF2, as DFT relaxed it:
I4/mmm; a 4.145, b 4.145, c 13.098, α 90.0, β 90.0, γ 90.0
Sr 4e 0.500 0.500 0.854
Te 2a 0.000 0.000 0.000
F 4d 0.500 0.000 0.750
Sr has 8 Te/F at 2.48–3.50 Å.

The relaxation of Sr2TeF2 on the coarser k-mesh, printed by the script:
step  energy/eV  volume/Å³  force/(eV/Å)  pressure/GPa  cycles
   1  -86.82829    111.254        0.0085         0.635       8
   2  -86.82894    113.493        0.0156        -0.426      10
   3  -86.83244     112.52         0.009          0.02      11

VASP's OSZICAR for Sr2TeF2, on the final 6×6×4 k-mesh:
       N       E                     dE             d eps       ncg     rms          rms(c)
DAV:   1    -0.868699910064E+02   -0.86870E+02   -0.96925E-01  3528   0.765E+00    0.173E+01
DAV:   2    -0.868587576881E+02    0.11233E-01   -0.33406E-02  4824   0.173E+00    0.993E+00
DAV:   3    -0.868576413938E+02    0.11163E-02   -0.26443E-02  4064   0.868E-01    0.166E+00
DAV:   4    -0.868567114864E+02    0.92991E-03   -0.43014E-03  4328   0.519E-01    0.942E-01
DAV:   5    -0.868567971357E+02   -0.85649E-04   -0.21044E-04  4064   0.104E-01    0.639E-01
DAV:   6    -0.868567694440E+02    0.27692E-04   -0.12953E-04  3856   0.611E-02    0.122E-01
DAV:   7    -0.868567705090E+02   -0.10650E-05   -0.99784E-06  4896   0.239E-02
   1 F= -.86856771E+02 E0= -.86856771E+02  d E =-.185529E-33

Na9SrTe4F3, as DFT relaxed it:
P-1; a 4.657, b 9.273, c 17.742, α 97.2, β 97.5, γ 90.0
Na 2i 0.500 0.750 0.500
Na 2i 0.934 0.718 0.367
Na 1b 0.000 0.000 0.500
Na 1g 0.000 0.500 0.500
Na 2i 0.867 0.931 0.235
Na 2i 0.133 0.557 0.765
Na 2i 0.933 0.219 0.367
Na 2i 0.791 0.642 0.079
Na 2i 0.366 0.685 0.232
Na 2i 0.369 0.189 0.238
Sr 2i 0.791 0.155 0.081
Te 2i 0.304 0.406 0.106
Te 2i 0.696 0.094 0.893
Te 2i 0.566 0.532 0.632
Te 2i 0.434 0.970 0.367
F 2i 0.000 0.750 0.500
F 2i 0.132 0.313 0.763
F 2i 0.135 0.815 0.771
Na has 6 Te/F at 2.26–3.37 Å; Sr has 6 Te/F at 2.58–3.35 Å.

The relaxation of Na9SrTe4F3 on the coarser k-mesh, printed by the script:
step   energy/eV  volume/Å³  force/(eV/Å)  pressure/GPa  cycles
   1  -381.03436    755.322        0.1072         0.025      12
   2  -381.00985    740.316         0.108         0.721      13
   3  -381.04312     753.47        0.0166         0.057      12

VASP's OSZICAR for Na9SrTe4F3, on the final 5×3×2 k-mesh:
       N       E                     dE             d eps       ncg     rms          rms(c)
DAV:   1    -0.381254916881E+03   -0.38125E+03   -0.56715E+00  5488   0.102E+01    0.169E+01
DAV:   2    -0.381243005960E+03    0.11911E-01   -0.60472E-01  6472   0.435E+00    0.118E+01
DAV:   3    -0.381233766528E+03    0.92394E-02   -0.24559E-01  7200   0.305E+00    0.471E+00
DAV:   4    -0.381224445200E+03    0.93213E-02   -0.10219E-01  6616   0.173E+00    0.216E+00
DAV:   5    -0.381221731588E+03    0.27136E-02   -0.66726E-03  7176   0.459E-01    0.231E-01
DAV:   6    -0.381221292246E+03    0.43934E-03   -0.15672E-03  7488   0.196E-01    0.332E-01
DAV:   7    -0.381220783861E+03    0.50839E-03   -0.21354E-04  6864   0.755E-02    0.123E-01
DAV:   8    -0.381220887699E+03   -0.10384E-03   -0.11695E-04  6736   0.639E-02    0.577E-02
DAV:   9    -0.381220838995E+03    0.48704E-04   -0.18818E-05  4368   0.234E-02    0.141E-02
DAV:  10    -0.381220805528E+03    0.33467E-04   -0.47747E-06  3640   0.174E-02    0.122E-02
DAV:  11    -0.381220816141E+03   -0.10613E-04   -0.42454E-06  3200   0.130E-02    0.437E-03
DAV:  12    -0.381220816680E+03   -0.53886E-06   -0.10602E-06  3200   0.927E-03
   1 F= -.38122082E+03 E0= -.38122082E+03  d E =-.291285E-26

Na3SrTe2F, as DFT relaxed it:
C2/m; a 17.368, b 4.628, c 9.233, α 90.0, β 104.8, γ 90.0
Na 4i 0.824 0.000 0.156
Na 4i 0.996 0.500 0.247
Na 2c 0.000 0.000 0.500
Na 2a 0.000 0.000 0.000
Sr 4i 0.664 0.500 0.325
Te 4i 0.636 0.000 0.061
Te 4i 0.862 0.500 0.429
F 4i 0.517 0.500 0.260
Na has 5 or 6 Te/F at 2.31–3.36 Å; Sr has 6 Te/F at 2.46–3.36 Å.

The relaxation of Na3SrTe2F on the coarser k-mesh, printed by the script:
step   energy/eV  volume/Å³  force/(eV/Å)  pressure/GPa  cycles
   1  -192.10839    357.073         0.111         0.233      10
   2  -192.10028    364.262        0.1093        -0.364      13
   3   -192.1138    358.388         0.012         0.094      12
   4  -192.11382    359.176        0.0078        -0.041      15
   5    -192.114    358.682         0.004        -0.007      15

VASP's OSZICAR for Na3SrTe2F, on the final 5×3×3 k-mesh:
       N       E                     dE             d eps       ncg     rms          rms(c)
DAV:   1    -0.192153954568E+03   -0.19215E+03   -0.26245E+00  3600   0.959E+00    0.194E+01
DAV:   2    -0.192147604622E+03    0.63499E-02   -0.21213E-01  4608   0.313E+00    0.123E+01
DAV:   3    -0.192144613779E+03    0.29908E-02   -0.89633E-02  4728   0.207E+00    0.340E+00
DAV:   4    -0.192141216835E+03    0.33969E-02   -0.28371E-02  4472   0.113E+00    0.207E+00
DAV:   5    -0.192140318781E+03    0.89805E-03   -0.18400E-03  4448   0.292E-01    0.223E-01
DAV:   6    -0.192140272581E+03    0.46200E-04   -0.25357E-04  5400   0.121E-01    0.140E-01
DAV:   7    -0.192140163759E+03    0.10882E-03   -0.27142E-05  3976   0.270E-02    0.852E-02
DAV:   8    -0.192140149152E+03    0.14608E-04   -0.19892E-05  3672   0.349E-02    0.275E-02
DAV:   9    -0.192140149505E+03   -0.35335E-06   -0.31109E-06  2288   0.153E-02
   1 F= -.19214015E+03 E0= -.19214015E+03  d E =-.559781E-32

Na3TeF, as DFT relaxed it:
Pm-3m; a 4.632, b 4.632, c 4.632, α 90.0, β 90.0, γ 90.0
Na 3d 0.000 0.500 0.000
Te 1b 0.500 0.500 0.500
F 1a 0.000 0.000 0.000
Na has 6 Te/F at 2.32–3.28 Å.

The relaxation of Na3TeF on the coarser k-mesh, printed by the script:
step  energy/eV  volume/Å³  force/(eV/Å)  pressure/GPa  cycles
   1  -47.28459    100.477             0        -0.299      10
   2  -47.28487      98.48             0         0.412      12
   3  -47.28572     99.414             0         0.069      13

VASP's OSZICAR for Na3TeF, on the final 5×5×5 k-mesh:
       N       E                     dE             d eps       ncg     rms          rms(c)
DAV:   1    -0.473030623700E+02   -0.47303E+02   -0.67093E-01   728   0.670E+00    0.128E+00
DAV:   2    -0.472987272653E+02    0.43351E-02   -0.52449E-02   880   0.252E+00    0.128E+00
DAV:   3    -0.472974994188E+02    0.12278E-02   -0.32311E-03   960   0.695E-01    0.665E-01
DAV:   4    -0.472966014140E+02    0.89800E-03   -0.56838E-04   920   0.361E-01    0.130E-01
DAV:   5    -0.472962681169E+02    0.33330E-03   -0.10654E-04   936   0.885E-02    0.174E-02
DAV:   6    -0.472961473988E+02    0.12072E-03   -0.18435E-05   952   0.548E-02    0.172E-02
DAV:   7    -0.472961296297E+02    0.17769E-04   -0.35684E-06   736   0.209E-02    0.830E-03
DAV:   8    -0.472961200078E+02    0.96219E-05   -0.36680E-07   544   0.609E-03    0.310E-03
DAV:   9    -0.472961231688E+02   -0.31610E-05   -0.92856E-08   504   0.265E-03    0.563E-04
DAV:  10    -0.472961232476E+02   -0.78825E-07   -0.30279E-08   488   0.256E-03
   1 F= -.47296123E+02 E0= -.47296123E+02  d E =-.236603E-19

SrTe, as DFT relaxed it:
Fm-3m; a 6.675, b 6.675, c 6.675, α 90.0, β 90.0, γ 90.0
Sr 4a 0.000 0.000 0.000
Te 4b 0.500 0.000 0.000
Sr has 6 Te at 3.34 Å.

The relaxation of SrTe on the coarser k-mesh, printed by the script:
step  energy/eV  volume/Å³  force/(eV/Å)  pressure/GPa  cycles
   1  -48.86902     75.584             0        -0.584       8
   2   -48.8712     74.083             0         0.127       9
   3   -48.8713     74.343             0        -0.005      11

VASP's OSZICAR for SrTe, on the final 6×6×6 k-mesh:
       N       E                     dE             d eps       ncg     rms          rms(c)
DAV:   1    -0.488776327884E+02   -0.48878E+02   -0.58018E-01  1024   0.254E+00    0.937E+00
DAV:   2    -0.488741070610E+02    0.35257E-02   -0.18312E-02  1344   0.514E-01    0.522E+00
DAV:   3    -0.488733637514E+02    0.74331E-03   -0.12140E-02  1296   0.354E-01    0.555E-01
DAV:   4    -0.488731716392E+02    0.19211E-03   -0.13769E-03  1136   0.143E-01    0.673E-01
DAV:   5    -0.488731869327E+02   -0.15293E-04   -0.83098E-05  1392   0.397E-02    0.197E-01
DAV:   6    -0.488731865141E+02    0.41859E-06   -0.91543E-06  1312   0.111E-02    0.131E-02
DAV:   7    -0.488731868770E+02   -0.36290E-06   -0.11285E-06  1280   0.377E-03
   1 F= -.48873187E+02 E0= -.48873187E+02  d E =-.100923E-46

SrF2, as DFT relaxed it:
Fm-3m; a 5.764, b 5.764, c 5.764, α 90.0, β 90.0, γ 90.0
Sr 4a 0.000 0.000 0.000
F 8c 0.250 0.250 0.750
Sr has 8 F at 2.50 Å.

The relaxation of SrF2 on the coarser k-mesh, printed by the script:
step  energy/eV  volume/Å³  force/(eV/Å)  pressure/GPa  cycles
   1  -38.00728     48.852             0        -1.461       7
   2  -38.01174     47.881             0        -0.014      10

VASP's OSZICAR for SrF2, on the final 7×7×7 k-mesh:
       N       E                     dE             d eps       ncg     rms          rms(c)
DAV:   1    -0.380166466031E+02   -0.38017E+02   -0.39152E-01  1280   0.457E+00    0.813E+00
DAV:   2    -0.380125246874E+02    0.41219E-02   -0.15945E-02  1968   0.120E+00    0.463E+00
DAV:   3    -0.380125362579E+02   -0.11570E-04   -0.47143E-03  1280   0.352E-01    0.443E-01
DAV:   4    -0.380124560120E+02    0.80246E-04   -0.42350E-04  1728   0.168E-01    0.295E-01
DAV:   5    -0.380124707223E+02   -0.14710E-04   -0.31197E-05  1616   0.370E-02    0.129E-01
DAV:   6    -0.380124706762E+02    0.46125E-07   -0.71679E-06  1792   0.137E-02
   1 F= -.38012471E+02 E0= -.38012471E+02  d E =-.384841E-11

NaF, as DFT relaxed it:
Fm-3m; a 4.555, b 4.555, c 4.555, α 90.0, β 90.0, γ 90.0
Na 4a 0.000 0.000 0.000
F 4b 0.500 0.000 0.000
Na has 6 F at 2.28 Å.

The relaxation of NaF on the coarser k-mesh, printed by the script:
step  energy/eV  volume/Å³  force/(eV/Å)  pressure/GPa  cycles
   1  -12.08135     24.774             0        -2.344       9
   2  -12.08741     24.282             0        -1.386      10
   3   -12.0907     23.555             0         0.285      10
   4  -12.09071     23.632             0         0.084      18

VASP's OSZICAR for NaF, on the final 9×9×9 k-mesh:
       N       E                     dE             d eps       ncg     rms          rms(c)
DAV:   1    -0.120941540477E+02   -0.12094E+02   -0.26534E-01  2976   0.308E+00    0.289E-01
DAV:   2    -0.120916331489E+02    0.25209E-02   -0.72947E-03  2736   0.716E-01    0.126E-01
DAV:   3    -0.120910281375E+02    0.60501E-03   -0.88004E-04  3024   0.324E-01    0.437E-02
DAV:   4    -0.120908404720E+02    0.18767E-03   -0.11270E-04  2720   0.104E-01    0.104E-02
DAV:   5    -0.120907460086E+02    0.94463E-04   -0.17685E-05  2976   0.418E-02    0.284E-03
DAV:   6    -0.120907311544E+02    0.14854E-04   -0.19616E-06  2832   0.106E-02    0.167E-03
DAV:   7    -0.120907279452E+02    0.32092E-05   -0.16624E-07  2832   0.310E-03    0.150E-04
DAV:   8    -0.120907285882E+02   -0.64298E-06   -0.28248E-09  1728   0.507E-04    0.450E-05
DAV:   9    -0.120907285281E+02    0.60046E-07   -0.77669E-10  1440   0.274E-04
   1 F= -.12090729E+02 E0= -.12090729E+02  d E =-.175823E-14

The lowest states of the two searches for Na3SrTe2F, in the potential:
group  atoms  Å³/atom  meV/atom
C2/m      14    25.50       0.0
C2/m      14    25.51       0.0
Cm        21    25.48       1.4
Cm        28    25.50       1.8
Cmcm      14    25.62       2.7
Cmcm      14    25.63       2.7
Cm        21    25.59       3.3
I4mm       7    25.41       4.3
I4mm       7    25.41       4.3
P1        28    25.41       7.1
P1        28    25.41       7.3
P1        28    25.41       8.5

The lowest of them:
C2/m; a 17.389, b 4.610, c 9.215, α 90.0, β 104.8, γ 90.0
Na 4i 0.822 0.000 0.154
Na 4i 0.995 0.500 0.247
Na 2c 0.000 0.000 0.500
Na 2a 0.000 0.000 0.000
Sr 4i 0.664 0.500 0.326
Te 4i 0.636 0.000 0.062
Te 4i 0.861 0.500 0.429
F 4i 0.518 0.500 0.261
Na has 5 or 6 Te/F at 2.30–3.37 Å; Sr has 6 Te/F at 2.46–3.34 Å.

The lowest states of the two searches for Na9SrTe4F3, in the potential:
group  atoms  Å³/atom  meV/atom
P-1       34    22.21       0.0
I4mm      17    22.20       7.2
I4mm      17    22.19       7.2
Cm        34    22.58      12.4
Cm        34    22.58      12.4
Cm        34    22.60      12.8
Cm        34    22.64      15.1
Cm        34    22.63      15.1
Cm        34    22.72      19.7
Cm        34    22.76      25.6
Cm        34    22.74      26.1
Cm        17    22.68      26.8

The lowest of them:
P-1; a 4.641, b 9.288, c 17.818, α 82.8, β 82.5, γ 90.0
Na 2i 0.000 0.750 0.500
Na 2i 0.434 0.718 0.633
Na 1f 0.500 0.000 0.500
Na 1h 0.500 0.500 0.500
Na 2i 0.368 0.929 0.766
Na 2i 0.631 0.557 0.235
Na 2i 0.434 0.218 0.633
Na 2i 0.289 0.638 0.924
Na 2i 0.867 0.684 0.769
Na 2i 0.870 0.188 0.762
Sr 2i 0.292 0.154 0.919
Te 2i 0.804 0.405 0.894
Te 2i 0.196 0.094 0.105
Te 2i 0.065 0.533 0.368
Te 2i 0.934 0.970 0.633
F 2i 0.500 0.750 0.500
F 2i 0.630 0.313 0.237
F 2i 0.635 0.816 0.228
Na has 5 or 6 Te/F at 2.26–3.39 Å; Sr has 6 Te/F at 2.57–3.33 Å.

The lowest states of the two searches for Na8SrTe4F2, in the potential:
group  atoms  Å³/atom  meV/atom
Pm        30    24.62       0.0
Pm        30    24.61       0.4
Pm        30    24.86       1.5
Pm        30    24.59       2.0
Pm        30    25.50       2.6
Pm        30    24.67       2.7
Cm        15    24.36       3.3
P1        30    24.45       7.5
Cm        30    24.71       7.5
P1        30    24.84      10.9
P1        30    24.78      11.9
P1        30    24.84      12.3

The lowest of them:
Pm; a 9.383, b 4.653, c 16.918, α 90.0, β 90.1, γ 90.0
Na 1a 0.238 0.000 0.995
Na 1b 0.980 0.500 0.986
Na 1b 0.661 0.500 0.797
Na 1a 0.244 0.000 0.735
Na 1b 0.745 0.500 0.420
Na 1a 0.238 0.000 0.260
Na 1b 0.982 0.500 0.262
Na 1b 0.740 0.500 0.128
Na 1a 0.739 0.000 0.979
Na 1b 0.497 0.500 0.994
Na 1b 0.252 0.500 0.865
Na 1b 0.979 0.500 0.733
Na 1a 0.962 0.000 0.572
Na 1a 0.738 0.000 0.266
Na 1b 0.495 0.500 0.264
Na 1b 0.237 0.500 0.129
Sr 1a 0.512 0.000 0.594
Sr 1b 0.234 0.500 0.423
Te 1a 0.480 0.000 0.854
Te 1a 0.487 0.000 0.402
Te 1b 0.746 0.500 0.613
Te 1a 0.487 0.000 0.131
Te 1a 0.997 0.000 0.850
Te 1a 0.991 0.000 0.394
Te 1b 0.248 0.500 0.619
Te 1a 0.989 0.000 0.127
F 1b 0.738 0.500 0.996
F 1b 0.738 0.500 0.266
F 1b 0.239 0.500 0.995
F 1b 0.241 0.500 0.274
Na has 3 to 6 Te/F at 2.21–3.49 Å; Sr has 5 or 6 Te/F at 2.53–3.42 Å.

The lowest states of the two searches for Na2SrTeF2, in the potential:
group   atoms  Å³/atom  meV/atom
C2/m       12    21.03       0.0
Cm         24    21.08       0.8
Amm2       24    21.13       1.1
Cm         12    20.93       2.0
Cm         12    20.93       2.0
Cm         18    21.04       2.5
Cm         24    20.86       2.5
C2/m       12    21.07       2.6
Pm         24    21.10       2.7
Cm         24    21.21       3.3
I4/mmm      6    21.05       6.2
Cm         12    21.20       6.9

The lowest of them:
C2/m; a 12.109, b 4.541, c 9.465, α 90.0, β 104.1, γ 90.0
Na 2c 0.000 0.000 0.500
Na 2a 0.000 0.000 0.000
Na 4i 0.668 0.000 0.029
Sr 4i 0.750 0.000 0.660
Te 4i 0.983 0.500 0.741
F 4i 0.692 0.500 0.077
F 4i 0.691 0.500 0.569
Na has 5 or 6 Te/F at 2.17–3.31 Å; Sr has 7 Te/F at 2.42–3.55 Å.

The lowest states of the two searches for NaSrTeF, in the potential:
group   atoms  Å³/atom  meV/atom
Cmcm        8    24.66       0.0
Cmcm        8    24.67       0.0
P4/nmm      8    24.63       6.8
P4/nmm      8    24.64       6.8
Pm         32    24.66       7.1
P1         32    24.64       9.1
Cm         32    24.61       9.3
P4/nmm      8    24.18      11.8
P4/nmm      8    24.18      11.8
P1         24    24.59      12.8
Pm         32    24.61      12.9
Pm         24    24.75      15.1

The lowest of them:
Cmcm; a 4.411, b 13.537, c 6.607, α 90.0, β 90.0, γ 90.0
Na 4b 0.500 0.000 0.000
Sr 4c 0.000 0.817 0.250
Te 4c 0.000 0.872 0.750
F 4c 0.000 0.608 0.750
Na has 6 Te/F at 2.20–3.26 Å; Sr has 6 Te/F at 2.43–3.39 Å.

The lowest states of the two searches for Na3SrTeF3, in the potential:
group   atoms  Å³/atom  meV/atom
Pm         24    18.59       0.0
P4mm       24    18.39       0.1
Cmcm       32    18.56       2.6
P4/nmm     16    18.47       3.3
Cm         48    18.88       3.6
C2/m       48    18.56       3.8
Cm         48    18.59       3.8
Cm         48    18.71       4.9
P1         48    18.56       5.5
C2/m       32    19.25       6.9
Cm         32    19.21       9.3
P21/m      32    19.15      10.0

The lowest of them:
Pm; a 4.523, b 4.578, c 21.555, α 90.0, β 90.0, γ 90.0
Na 1b 0.499 0.500 0.733
Na 1b 0.996 0.500 0.994
Na 1a 0.999 0.000 0.732
Na 1b 0.496 0.500 0.394
Na 1b 0.997 0.500 0.494
Na 1a 0.996 0.000 0.394
Na 1b 0.495 0.500 0.181
Na 1a 0.495 0.000 0.286
Na 1b 0.995 0.500 0.285
Sr 1a 0.498 0.000 0.871
Sr 1a 0.498 0.000 0.557
Sr 1a 0.995 0.000 0.141
Te 1b 0.998 0.500 0.850
Te 1b 0.999 0.500 0.635
Te 1a 0.495 0.000 0.027
F 1a 0.499 0.000 0.759
F 1a 0.997 0.000 0.500
F 1b 0.996 0.500 0.389
F 1a 0.496 0.000 0.388
F 1b 0.497 0.500 0.499
F 1a 0.995 0.000 0.272
F 1b 0.995 0.500 0.173
F 1a 0.495 0.000 0.184
F 1b 0.495 0.500 0.283
Na has 5 or 6 Te/F at 2.19–3.43 Å; Sr has 6 to 8 Te/F at 2.39–3.63 Å.

The lowest states of the two searches for Sr2TeF2, in the potential:
group   atoms  Å³/atom  meV/atom
I4/mmm      5    22.25       0.0
I4/mmm      5    22.25       0.0
Pmmn       40    23.17      18.1
P21/m      10    24.17      27.9
P21/m      10    24.17      27.9
P1         15    24.18      36.6
Amm2       30    23.18      40.6
P4/mmm     10    22.45      41.9
C2/m       15    22.95      46.3
C2/m       10    23.17      51.5
C2/m       10    23.16      51.5
Ccce       20    24.16      51.9

The lowest of them:
I4/mmm; a 4.119, b 4.119, c 13.114, α 90.0, β 90.0, γ 90.0
Sr 4e 0.500 0.500 0.854
Te 2a 0.000 0.000 0.000
F 4d 0.500 0.000 0.750
Sr has 8 Te/F at 2.47–3.48 Å.

The lowest states of the two searches for Na2SrTe2, in the potential:
group  atoms  Å³/atom  meV/atom
P-3m1      5    33.10       0.0
P-3m1      5    33.10       0.0
P-3m1     10    33.08       1.0
C2/m      30    32.74      14.9
P21/m     20    32.62      23.1
P21/m     20    32.62      23.1
C2/m      30    32.38      28.1
C2/m      15    32.38      28.1
R-3m      20    33.25      28.3
P1        30    33.55      30.6
Cmc21     10    30.98      31.8
P1        20    32.88      32.7

The lowest of them:
P-3m1; a 4.900, b 4.900, c 7.959, α 90.0, β 90.0, γ 120.0
Na 2d 0.667 0.333 0.627
Sr 1a 0.000 0.000 0.000
Te 2d 0.667 0.333 0.230
Na has 4 Te at 3.05–3.16 Å; Sr has 6 Te at 3.37 Å.

The lowest states of the two searches for NaSrF3, in the potential:
group  atoms  Å³/atom  meV/atom
Pmmn      20    15.36       0.0
P21/m     10    14.61       6.9
P21/m     10    14.61       6.9
C2        20    14.42       6.9
C2/m      10    14.41       6.9
C2/m      10    14.42       6.9
P-1       10    14.50       7.1
P-1       10    14.46       7.1
P1        20    14.52       7.2
P-1       20    14.32      12.6
P21/m     10    14.67      15.1
Pnma      20    14.26      15.4

The lowest of them:
Pmmn (origin choice 1); a 4.060, b 4.279, c 17.685, α 90.0, β 90.0, γ 90.0
Na 2b 0.000 0.500 0.533
Na 2a 0.000 0.000 0.646
Sr 2a 0.500 0.500 0.080
Sr 2a 0.000 0.000 0.242
F 2b 0.000 0.500 0.997
F 2b 0.500 0.000 0.163
F 2b 0.500 0.000 0.331
F 2b 0.000 0.500 0.159
F 2a 0.500 0.500 0.478
F 2b 0.500 0.000 0.688
Na has 5 F at 2.15–2.41 Å; Sr has 8 F at 2.46–2.60 Å.

The lowest states of the two searches for Na3TeF, in the potential:
group    atoms  Å³/atom  meV/atom
Pm-3m        5    20.03       0.0
Pm-3m        5    20.03       0.0
P63/mmc     20    20.22       6.2
P63/mmc     20    20.23       6.2
R-3m        20    20.22       6.4
R-3m        20    20.22       6.4
R-3m        15    20.29       9.1
R-3m        15    20.30       9.1
P63/mmc     10    20.51      21.1
P63/mmc     10    20.52      21.1
C2/m        20    21.86      43.3
Cm          20    20.89      56.4

The lowest of them:
Pm-3m; a 4.644, b 4.644, c 4.644, α 90.0, β 90.0, γ 90.0
Na 3c 0.000 0.500 0.500
Te 1a 0.000 0.000 0.000
F 1b 0.500 0.500 0.500
Na has 6 Te/F at 2.32–3.28 Å.

The lowest states of the two searches for Na5Te2F, in the potential:
group  atoms  Å³/atom  meV/atom
Cmcm      16    22.74       0.0
Ima2      16    22.96      13.7
Cccm      16    23.45      21.1
Cccm      16    23.45      21.1
P-1       32    28.02      21.4
P-1       64    27.95      21.5
P21/c     32    27.92      21.6
C2/m      16    23.72      22.0
Cm        16    24.25      22.3
Cm        32    24.10      23.3
Cmme      16    23.48      23.4
Cm        16    24.27      23.6

The lowest of them:
C2/m; a 22.398, b 4.812, c 6.750, α 90.0, β 90.0, γ 90.0
Na 2b 0.000 0.500 0.000
Na 4i 0.147 0.500 0.985
Na 4i 0.353 0.000 0.484
Na 4i 0.213 0.000 0.251
Na 4i 0.430 0.500 0.250
Na 2d 0.000 0.500 0.500
Te 4i 0.074 0.000 0.250
Te 4i 0.210 0.000 0.750
F 4i 0.070 0.500 0.750
Na has 5 or 6 Te/F at 2.30–3.69 Å.

The lowest states of the two searches for Na4TeF2, in the potential:
group  atoms  Å³/atom  meV/atom
Pmc21     28    18.48       0.0
P1        28    18.68       4.2
P2/m      28    18.33       6.4
P1        28    18.53       8.2
C2/m      28    18.38       9.4
Cm        28    18.35      12.6
Pmc21     56    18.33      12.8
C2/m      28    18.38      13.3
Pmn21     28    18.57      15.9
P1        28    18.66      17.0
P1        28    18.77      19.5
Cm        28    18.64      20.4

The lowest of them:
Pmc21; a 4.636, b 16.605, c 6.723, α 90.0, β 90.0, γ 90.0
Na 2a 0.000 0.798 0.763
Na 2a 0.000 0.998 0.760
Na 2b 0.500 0.706 0.510
Na 2a 0.000 0.615 0.200
Na 2a 0.000 0.588 0.638
Na 2b 0.500 0.902 0.011
Na 2a 0.000 0.807 0.263
Na 2b 0.500 0.525 0.885
Te 2b 0.500 0.706 0.016
Te 2b 0.500 0.902 0.514
F 2a 0.000 0.902 0.011
F 2a 0.000 0.705 0.489
F 2b 0.500 0.576 0.586
F 2a 0.000 0.499 0.876
Na has 4 to 6 Te/F at 2.15–3.40 Å.
